# The study of a defect in HSE06 for F1-1: Ba3Sr2PbSe6O18

Its self-consistent runs, the preliminary ones and those for corrections included. Energies and band edges depend on the cutoff and k-points, and different programs and functionals share no zero. A gap that is reported also takes in k-points off these meshes
| Program | Functional | Cutoff (eV) | Cell | Å³/atom | k-points | Energy (eV) | Band edges on its mesh (eV) | Pressure (GPa) | Largest force (eV/Å) |
| --- | --- | --- | --- | --- | --- | --- | --- | --- | --- |
| Our DFT code | r2scan+rvv10 | 500 | Ba6Sr4Pb2Se12O36 | 16.170 | 7 | −160025.18379 | 6.5821 10.7191 | −0.386 | 0.1534 |
| Our DFT code | r2scan+rvv10 | 500 | Ba6Sr4Pb2Se12O36 | 16.125 | 7 | −160025.19059 | 6.6210 10.7698 | 0.000 | 0.0001 |
| Our DFT code | r2scan+rvv10 | 500 | Ba6Sr4Pb2Se12O36 | 16.125 | 26 | −160025.19065 | 6.6228 10.7803 | −0.000 | 0.0002 |
| Our DFT code | r2scan (the frozen core as stored) | 500 | Ba6Sr4Pb2Se12O36 | 16.125 | 7 | −160075.88977 | 6.6359 10.8148 | 1.080 | 0.0778 |
| Our DFT code | r2scan (the frozen core as stored) | 500 | Ba6Sr4Pb2Se12O36 | 16.125 | 26 | −160075.88983 | 6.6377 10.8238 | 1.080 | 0.0778 |
| Our DFT code | r2scan (the frozen core as stored) | 500 | Ba6Sr4Pb2Se12O36 | 16.125 | 26 | −160075.88983 | 6.6377 10.8238 |  |  |
| Our DFT code | hse06 (the frozen core as stored) | 500 | Ba6Sr4Pb2Se12O36 | 16.125 | 4 | −159813.73583 | 6.0857 11.2171 |  |  |
| Our DFT code | r2scan (the frozen core as stored) | 500 | Ba6Sr4Pb2Se12O36 | 16.125 | 14 | −160075.88986 | 6.6377 10.8349 | 1.080 | 0.0778 |
| VASP | r2scan | 420 | Ba6Sr4Pb2Se12O36 | 16.125 | 14 | −832.66418 |  | 0.251 | 0.2574 |
| VASP | r2scan+rvv10 | 420 | Ba6Sr4Pb2Se12O36 | 16.125 | 14 | −821.49163 |  | −0.702 | 0.3339 |
| Our DFT code | r2scan | 500 | Ba6Sr4Pb2Se12O36 | 16.125 | 7 | −160075.85657 | 6.6377 10.8163 | 1.108 | 0.0676 |
| Our DFT code | r2scan | 500 | Ba6Sr4Pb2Se12O36 | 16.125 | 26 | −160075.85663 | 6.6395 10.8255 | 1.108 | 0.0676 |
| Our DFT code | r2scan | 500 | Ba6Sr4Pb2Se12O36 | 16.125 | 7 | −160075.85657 | 6.6377 10.8163 |  |  |

Its other runs
| Program | Run | Functional | Cutoff or basis | Atoms | k-mesh | Charge | Energy (eV) | Levels round the gap (eV) |
| --- | --- | --- | --- | --- | --- | --- | --- | --- |
| VASP | supercell | pbesol | 300 eV | 120 | one point |  | −735.61815 | 1.917 1.965 5.553 5.625 |
| VASP | supercell | pbesol | 300 eV | 119 | one point | +2 | −734.08549 | 1.927 1.969 4.012 5.457 |
| VASP | supercell | pbesol | 300 eV | 119 | one point | +2 | −734.22073 | 1.889 1.954 3.913 5.448 |
| VASP | supercell | pbesol | 300 eV | 119 | one point | +2 | −733.25937 | 1.952 1.986 2.292 5.449 |
| VASP | supercell | pbesol | 300 eV | 119 | one point |  | −728.01955 | 1.931 3.388 5.369 5.525 |
| VASP | supercell | pbesol | 300 eV | 119 | one point | -2 | −719.07393 | 3.175 3.452 5.461 5.540 |
| VASP | supercell | pbesol | 300 eV | 119 | one point |  | −728.06047 | 1.918 3.371 5.395 5.552 |
| VASP | supercell | pbesol | 300 eV | 119 | one point | -1 | −723.00092 | 3.150 4.441 5.517 5.566; 2.243 3.279 4.974 5.544 |
| VASP | supercell | pbesol | 300 eV | 119 | one point | -1 | −723.00794 | 3.081 4.197 5.494 5.561; 2.306 3.216 4.796 5.528 |
| VASP | supercell | pbesol | 300 eV | 119 | one point | -1 | −722.97908 | 3.209 4.688 5.532 5.562; 2.151 3.328 5.137 5.558 |
| VASP | supercell | pbesol | 300 eV | 119 | one point | +1 | −731.01226 | 1.949 2.975 5.400 5.511; 1.883 1.951 3.680 5.447 |
| VASP | supercell | pbesol | 300 eV | 119 | one point | +1 | −731.31393 | 1.943 2.317 5.312 5.526; 1.902 1.948 3.092 5.403 |
| VASP | supercell | pbesol | 300 eV | 119 | one point | +1 | −731.01468 | 1.952 2.970 5.399 5.506; 1.883 1.954 3.673 5.446 |
| VASP | supercell | r2scan+rvv10 | 420 eV | 120 | one point |  | −1643.03583 | 1.610 1.688 5.840 5.925 |
| VASP | supercell | r2scan+rvv10 | 420 eV | 119 | one point | +2 | −1640.34485 | 1.611 1.681 3.884 5.599 |
| VASP | supercell | r2scan+rvv10 | 420 eV | 119 | one point |  | −1634.64021 | 1.635 3.199 5.632 5.831 |
| VASP | supercell | r2scan+rvv10 | 420 eV | 119 | one point | -2 | −1625.75738 | 2.986 3.327 5.667 5.813 |
| VASP | supercell | r2scan+rvv10 | 420 eV | 119 | one point | -1 | −1629.61669 | 2.807 3.663 5.685 5.836; 2.135 2.970 4.872 5.749 |
| VASP | supercell | r2scan+rvv10 | 420 eV | 119 | one point | +1 | −1637.82061 | 1.682 1.877 5.517 5.805; 1.622 1.691 3.162 5.629 |
| VASP | supercell | pbesol | 300 eV | 120 | one point |  | −735.64740 | 1.914 1.968 5.591 5.645 |
| VASP | supercell | hse06 | 420 eV | 119 | one point | +2 | −872.92127 | 1.081 1.147 4.162 5.979 |
| VASP | supercell | hse06 | 420 eV | 120 | one point |  | −876.55067 | 1.077 1.148 6.199 6.295 |
| VASP | supercell | hse06 | 420 eV | 119 | one point | +1 | −870.36169 | 1.144 1.244 5.873 6.171; 1.082 1.163 3.496 5.981 |
| VASP | supercell | hse06 | 420 eV | 119 | one point |  | −867.14754 | 1.101 2.672 6.001 6.198 |
| VASP | supercell | hse06 | 420 eV | 119 | one point | -1 | −861.96308 | 2.321 3.232 6.051 6.199; 1.602 2.498 5.243 6.102 |
| VASP | supercell | hse06 | 420 eV | 119 | one point | -2 | −858.14837 | 2.541 2.887 6.040 6.173 |
